# Thermal expansion and heat capacity: CsRbZn3AuH9, polymorph S36

The nominal charges in CsRbZn3AuH9 are Cs +1, Rb +1, Zn +2, Au +1 and H -1.

Thermal expansion and heat capacity of polymorph S36, from harmonic phonons in the learned potential
| At 300 K | Value | Error bar | The bar covers |
| --- | --- | --- | --- |
| Volume expansion, first order (10⁻⁶/K) | 100.1 | ±66.4 | supercell, mesh and strain; the two theories; the potential against DFT |
| Volume expansion, quasi-harmonic over volume (10⁻⁶/K) | 166.5 | ±68.5 | the two theories; the fit's range; the potential against DFT |
| Grüneisen parameter, αBV/Cv | 0.92 | ±0.61 | supercell, mesh and strain; the two theories; the potential against DFT |
| Cp (J/(K mol of atoms)) | 17.18 | ±0.62 | supercell, mesh and strain; the expansion's bar |
| Vibrational entropy (J/(K mol of atoms)) | 24.36 | ±0.12 | supercell, mesh and strain; the potential against DFT |
| Static bulk modulus (GPa) | 15.4 | ±0.2 | supercell, mesh and strain; the potential against DFT |
| Bulk modulus, quasi-harmonic over volume (GPa) | 10.9 | ±0.7 | the fit's range; the potential against DFT |
| Cp (J/(g K)) | 0.415 | ±0.015 | supercell, mesh and strain; the expansion's bar |
| Debye temperature of the hot limit, from the mean square frequency (K) | 1927 | not calculated | nothing |

Linear expansion of S36 at 300 K, to first order (10⁻⁶/K)
| Run | Along a | Along b | Along c | Least principal value | Middle | Greatest |
| --- | --- | --- | --- | --- | --- | --- |
| Main | 16.5 | 0.2 | 34.0 | −27.5 | 33.3 | 94.4 |
| Repeated with other settings | 22.3 | 2.7 | 29.5 | −21.1 | 29.2 | 91.6 |

Against temperature
| T (K) | Volume expansion, first order (10⁻⁶/K) | Volume expansion, quasi-harmonic over volume (10⁻⁶/K) | Cp, first order (J/(g K)) | Bulk modulus, quasi-harmonic over volume (GPa) |
| --- | --- | --- | --- | --- |
| 100 | 70.3 | 91.9 | 0.238 | 13.7 |
| 200 | 91.0 | 131.4 | 0.345 | 12.4 |
| 300 | 100.1 | 166.5 | 0.415 | 10.9 |

Sources of the error bar on the first-order volume expansion of S36, added in quadrature
| Source | Arithmetic | Change (10⁻⁶/K) |
| --- | --- | --- |
| supercell, mesh and strain | 99.72 − 100.11 | −0.39 |
| the two theories | 166.53 − 100.11 | 66.42 |
| the potential against DFT | 100.11 × (1.01²/1.01 − 1) | 1.00 |

Limits and warnings
No bar covers anharmonicity beyond the quasi-harmonic level or the functional's error. The test against DFT enters only as overall ratios of the forces in a fixed cell, and strains nothing, so the potential's error can be far over these bars, most of all in the bulk modulus.
For these phonons DFT's structure of S36 was relaxed afresh in the learned potential, which changed it by 0.4% in volume and up to 0.46 Å in an atom's place. The phonons are those of the result, which can differ from the search's structure too.
In S36 80% of the rms force at 100 K isn't harmonic, so its values at that temperature and above are rough.
No separate long-range electric term is added to the phonons, so the splitting of longitudinal from transverse optical modes is missing at Γ and rough near it.
Values above room temperature assume that the phase survives.

Wall time and hardware
The relaxation and the phonons at rest, under strain and at each volume, with their tests, in the learned potential, for S36 (60 atoms in the cell): 50 s on one H100 and 20 CPU cores, both shared with up to five other calculations.


The route over volume fits a parabola to the phonons' free energy and entropy. On the same volumes, other polynomials give:
| T (K) | Fit | Volume expansion (10⁻⁶/K) | Bulk modulus (GPa) |
| --- | --- | --- | --- |
| 300 | Parabola, as above | 166.5 | 10.9 |
| 300 | Cubic | 255.8 | 7.7 |
| 300 | Quartic | 195.6 | 9.8 |
So these quasi-harmonic values hang on the fit's order, which no bar covers. The higher orders also follow the noise more, so they
  don't replace the parabola's.